# Tests for magnetic moments: Ta5Sb4As5Se8N18

The nominal charges in Ta5Sb4As5Se8N18 are Ta +5, Sb +5, As +5, Se -2 and N -3.

Fixed total moments in r²SCAN, polymorph S3. The parallel start kept small moments, so its end isn't the state with M = 0
M (μB a cell)  E (eV)         above that end (meV a cell)
1.0            -150805.80344  84.74
2.0            -150805.48656  401.62
4.0            -150804.08743  1800.76
8.0            -150800.38305  5505.13
16.0           -150790.6617   15226.49

Fixed total moments in r²SCAN, polymorph F2 (state F2-1). The parallel start kept small moments, so its end isn't the state with M = 0
M (μB a cell)  E (eV)         above that end (meV a cell)
1.0            -150805.76304  78.02
2.0            -150805.44724  393.82
4.0            -150804.03402  1807.04
8.0            -150800.28929  5551.77
16.0           -150790.59255  15248.51

Fixed total moments in r²SCAN, polymorph F3 (state F3-1). The parallel start kept small moments, so its end isn't the state with M = 0
M (μB a cell)  E (eV)         above that end (meV a cell)
1.0            -150805.73425  88.47
2.0            -150805.42165  401.07
4.0            -150804.04408  1778.63
8.0            -150800.34986  5472.85
16.0           -150790.61412  15208.60

Fixed total moments in r²SCAN, polymorph S11. The parallel start kept small moments, so its end isn't the state with M = 0
M (μB a cell)  E (eV)         above that end (meV a cell)
1.0            -150805.80953  20.00
2.0            -150805.2625   567.03
4.0            -150803.96767  1861.86
8.0            -150800.51253  5317.00
16.0           -150790.7022   15127.33

Fixed total moments in r²SCAN, polymorph S12. The parallel start kept small moments, so its end isn't the state with M = 0
M (μB a cell)  E (eV)         above that end (meV a cell)
1.0            -150805.82848  28.53
2.0            -150805.27096  586.05
4.0            -150803.95301  1903.99
8.0            -150800.50704  5349.97
16.0           -150790.5623   15294.71

Fixed total moments in r²SCAN, polymorph S2. The parallel start kept small moments, so its end isn't the state with M = 0
M (μB a cell)  E (eV)         above that end (meV a cell)
1.0            -150805.81964  93.22
2.0            -150805.35699  555.87
4.0            -150803.90242  2010.44
8.0            -150800.13236  5780.50
16.0           -150790.40902  15503.84

Our DFT code, spin-polarised r²SCAN, polymorph S32, seeded moments: parallel (some lines and columns)
Crystal: 40 atoms, lattice volume = 933.155 Å³
Starting moments: Σ|m| = 40 μB on 40 of 40 sites
SCF iter   1: F=-150608.072805 eV  dr2=2.24e2  M=4.205 μB ∫|m|=5.320 μB
SCF iter   2: F=-150759.531569 eV  dr2=5.91e1  M=2.179 μB ∫|m|=3.272 μB
SCF iter  16: F=-150805.963358 eV  dr2=4.95e-5  M=0.000 μB ∫|m|=0.027 μB
SCF iter  31: F=-150805.963433 eV  dr2=6.19e-10  M=0.000 μB ∫|m|=0.000 μB
SCF converged after 31 iterations
Magnetization: 0.0000 μB (209.0000 up, 209.0000 down)
Absolute magnetization: 0.0001 μB (∫|ρ↑−ρ↓|, with the PAW one-centre terms)
E sigma→0 (E₀):  -150805.963433 eV

Our DFT code, spin-polarised r²SCAN, polymorph S32, seeded moments: opposed 1 (some lines and columns)
Crystal: 40 atoms, lattice volume = 933.155 Å³
Starting moments: Σ|m| = 40 μB on 40 of 40 sites
SCF iter   1: F=-150620.178442 eV  dr2=2.11e2  M=-1.128 μB ∫|m|=9.652 μB
SCF iter   2: F=-150767.458959 eV  dr2=5.05e1  M=-0.545 μB ∫|m|=7.481 μB
SCF iter  12: F=-150805.962017 eV  dr2=2.14e-4  M=0.000 μB ∫|m|=0.189 μB
SCF iter  22: F=-150805.963433 eV  dr2=5.72e-10  M=0.000 μB ∫|m|=0.000 μB
SCF converged after 22 iterations
Magnetization: 0.0000 μB (209.0000 up, 209.0000 down)
Absolute magnetization: 0.0001 μB (∫|ρ↑−ρ↓|, with the PAW one-centre terms)
E sigma→0 (E₀):  -150805.963433 eV

Our DFT code, spin-polarised r²SCAN, polymorph S32, seeded moments: opposed 2 (some lines and columns)
Crystal: 40 atoms, lattice volume = 933.155 Å³
Starting moments: Σ|m| = 40 μB on 40 of 40 sites
SCF iter   1: F=-150622.419921 eV  dr2=2.10e2  M=1.685 μB ∫|m|=7.841 μB
SCF iter   2: F=-150765.594566 eV  dr2=5.27e1  M=0.357 μB ∫|m|=5.707 μB
SCF iter  18: F=-150805.963349 eV  dr2=2.55e-5  M=-0.000 μB ∫|m|=0.046 μB
SCF iter  34: F=-150805.963433 eV  dr2=3.03e-10  M=0.000 μB ∫|m|=0.000 μB
SCF converged after 34 iterations
Magnetization: 0.0000 μB (209.0000 up, 209.0000 down)
Absolute magnetization: 0.0001 μB (∫|ρ↑−ρ↓|, with the PAW one-centre terms)
E sigma→0 (E₀):  -150805.963433 eV

Fixed total moments in r²SCAN, polymorph S6. The parallel start kept small moments, so its end isn't the state with M = 0
M (μB a cell)  E (eV)         above that end (meV a cell)
1.0            -150805.72152  84.49
2.0            -150805.2812   524.81
4.0            -150803.85554  1950.47
8.0            -150800.26729  5538.72
16.0           -150790.46737  15338.64

Fixed total moments in r²SCAN, polymorph S7. The parallel start kept small moments, so its end isn't the state with M = 0
M (μB a cell)  E (eV)         above that end (meV a cell)
1.0            -150805.94889  4.95
2.0            -150805.39588  557.96
4.0            -150804.00503  1948.81
8.0            -150800.17492  5778.92
16.0           -150790.04652  15907.32

Fixed total moments in r²SCAN, polymorph S8. The parallel start kept small moments, so its end isn't the state with M = 0
M (μB a cell)  E (eV)         above that end (meV a cell)
1.0            -150805.94998  113.44
2.0            -150805.39924  664.18
4.0            -150804.06071  2002.72
8.0            -150800.53296  5530.47
16.0           -150790.67666  15386.76
